# Phonons of S27 in DFT: Ho2Re3H18

Calculated with VASP (r²SCAN+rVV10) and phonopy.

## The displacements

| Run | Atom | Displacement (Å) | Energy above the undisplaced cell (meV) | Restoring force over displacement (eV/Å²) | Electronic steps |
| --- | --- | --- | --- | --- | --- |
| 1 | H 1 | −0.0083 −0.0001 0.0182 | 0.98 | 4.304 | 16 |
| 2 | H 1 | −0.0138 0.0144 0.0000 | 1.63 | 8.581 | 12 |
| 3 | H 1 | −0.0143 −0.0140 0.0002 | 0.47 | 2.124 | 12 |
| 4 | H 3 | −0.0083 −0.0001 0.0182 | 0.48 | 3.346 | 13 |
| 5 | H 3 | −0.0138 0.0144 0.0000 | 1.18 | 4.710 | 12 |
| 6 | H 3 | −0.0143 −0.0140 0.0002 | 1.02 | 6.786 | 12 |
| 7 | H 5 | −0.0083 −0.0001 0.0182 | 0.95 | 1.922 | 12 |
| 8 | H 5 | −0.0138 0.0144 0.0000 | 0.40 | 4.512 | 13 |
| 9 | H 5 | −0.0143 −0.0140 0.0002 | 2.61 | 12.755 | 12 |
| 10 | H 7 | −0.0083 −0.0001 0.0182 | 0.74 | 4.700 | 22 |
| 11 | H 7 | −0.0138 0.0144 0.0000 | 0.65 | 4.180 | 12 |
| 12 | H 7 | −0.0143 −0.0140 0.0002 | 1.40 | 6.348 | 12 |
| 13 | H 9 | −0.0083 −0.0001 0.0182 | 2.01 | 9.295 | 12 |
| 14 | H 9 | −0.0138 0.0144 0.0000 | 2.18 | 11.944 | 21 |
| 15 | H 9 | −0.0143 −0.0140 0.0002 | 0.42 | 2.465 | 12 |
| 16 | H 13 | −0.0083 −0.0001 0.0182 | 0.89 | 2.958 | 12 |
| 17 | H 13 | −0.0138 0.0144 0.0000 | 1.28 | 3.963 | 15 |
| 18 | H 13 | −0.0143 −0.0140 0.0002 | 2.23 | 13.206 | 12 |
| 19 | H 15 | −0.0083 −0.0001 0.0182 | 0.86 | 4.537 | 12 |
| 20 | H 15 | −0.0138 0.0144 0.0000 | 0.24 | 2.620 | 12 |
| 21 | H 15 | −0.0143 −0.0140 0.0002 | 2.51 | 12.102 | 12 |
| 22 | H 17 | −0.0083 −0.0001 0.0182 | 0.44 | 2.305 | 16 |
| 23 | H 17 | −0.0138 0.0144 0.0000 | 0.50 | 2.127 | 15 |
| 24 | H 17 | −0.0143 −0.0140 0.0002 | 2.47 | 12.306 | 12 |
| 25 | H 19 | −0.0083 −0.0001 0.0182 | 1.70 | 8.215 | 22 |
| 26 | H 19 | −0.0138 0.0144 0.0000 | 0.70 | 2.424 | 12 |
| 27 | H 19 | −0.0143 −0.0140 0.0002 | 2.72 | 13.070 | 12 |
| 28 | H 23 | −0.0083 −0.0001 0.0182 | 1.38 | 6.384 | 15 |
| 29 | H 23 | −0.0138 0.0144 0.0000 | 1.49 | 8.038 | 23 |
| 30 | H 23 | −0.0143 −0.0140 0.0002 | 0.33 | 2.138 | 22 |
| 31 | H 29 | −0.0083 −0.0001 0.0182 | 1.31 | 5.685 | 13 |
| 32 | H 29 | −0.0138 0.0144 0.0000 | 1.22 | 4.816 | 13 |
| 33 | H 29 | −0.0143 −0.0140 0.0002 | 1.44 | 6.483 | 19 |
| 34 | H 31 | −0.0083 −0.0001 0.0182 | 2.58 | 13.388 | 12 |
| 35 | H 31 | −0.0138 0.0144 0.0000 | 0.42 | 1.843 | 12 |
| 36 | H 31 | −0.0143 −0.0140 0.0002 | 1.56 | 8.543 | 12 |
| 37 | H 33 | −0.0083 −0.0001 0.0182 | 1.60 | 8.364 | 12 |
| 38 | H 33 | −0.0138 0.0144 0.0000 | 0.93 | 6.244 | 13 |
| 39 | H 33 | −0.0143 −0.0140 0.0002 | 1.12 | 4.842 | 14 |
| 40 | H 37 | −0.0083 −0.0001 0.0182 | 0.96 | 3.476 | 12 |
| 41 | H 37 | −0.0138 0.0144 0.0000 | 2.23 | 10.753 | 12 |
| 42 | H 37 | −0.0143 −0.0140 0.0002 | 0.50 | 2.187 | 5 |
| 43 | H 45 | −0.0083 −0.0001 0.0182 | 0.53 | 2.635 | 12 |
| 44 | H 45 | −0.0138 0.0144 0.0000 | 0.38 | 2.230 | 12 |
| 45 | H 45 | −0.0143 −0.0140 0.0002 | 2.28 | 11.705 | 12 |
| 46 | H 47 | −0.0083 −0.0001 0.0182 | 0.70 | 2.982 | 13 |
| 47 | H 47 | −0.0138 0.0144 0.0000 | 0.52 | 4.079 | 12 |
| 48 | H 47 | −0.0143 −0.0140 0.0002 | 1.47 | 6.428 | 12 |
| 49 | H 59 | −0.0083 −0.0001 0.0182 | 1.06 | 5.149 | 12 |
| 50 | H 59 | −0.0138 0.0144 0.0000 | 2.04 | 8.567 | 12 |
| 51 | H 59 | −0.0143 −0.0140 0.0002 | 0.45 | 1.605 | 12 |
| 52 | H 61 | −0.0083 −0.0001 0.0182 | 2.33 | 9.454 | 15 |
| 53 | H 61 | −0.0138 0.0144 0.0000 | 2.04 | 9.614 | 15 |
| 54 | H 61 | −0.0143 −0.0140 0.0002 | 0.55 | 2.159 | 12 |
| 55 | Ho 73 | −0.0083 −0.0001 0.0182 | 1.79 | 5.456 | 25 |
| 56 | Ho 73 | −0.0138 0.0144 0.0000 | 1.03 | 5.022 | 15 |
| 57 | Ho 73 | −0.0143 −0.0140 0.0002 | 1.31 | 5.305 | 12 |
| 58 | Ho 77 | −0.0083 −0.0001 0.0182 | 0.82 | 5.022 | 25 |
| 59 | Ho 77 | −0.0138 0.0144 0.0000 | 0.69 | 3.876 | 15 |
| 60 | Ho 77 | −0.0143 −0.0140 0.0002 | 0.87 | 4.935 | 5 |
| 61 | Re 81 | −0.0083 −0.0001 0.0182 | 9.07 | 45.152 | 12 |
| 62 | Re 81 | −0.0138 0.0144 0.0000 | 6.97 | 36.951 | 13 |
| 63 | Re 81 | −0.0143 −0.0140 0.0002 | 9.49 | 44.299 | 12 |
| 64 | Re 85 | −0.0083 −0.0001 0.0182 | 5.77 | 29.990 | 12 |
| 65 | Re 85 | −0.0138 0.0144 0.0000 | 8.17 | 39.584 | 15 |
| 66 | Re 85 | −0.0143 −0.0140 0.0002 | 6.44 | 36.220 | 12 |
| 67 | Re 87 | −0.0083 −0.0001 0.0182 | 8.79 | 39.618 | 12 |
| 68 | Re 87 | −0.0138 0.0144 0.0000 | 7.13 | 36.859 | 13 |
| 69 | Re 87 | −0.0143 −0.0140 0.0002 | 8.62 | 37.498 | 12 |
| 70 | H 1 | 0.0083 0.0001 −0.0182 | 0.74 | 4.410 | 12 |
| 71 | H 1 | 0.0138 −0.0144 −0.0000 | 1.86 | 8.882 | 14 |
| 72 | H 1 | 0.0143 0.0140 −0.0002 | 0.36 | 2.020 | 14 |
| 73 | H 3 | 0.0083 0.0001 −0.0182 | 0.81 | 3.275 | 12 |
| 74 | H 3 | 0.0138 −0.0144 −0.0000 | 0.68 | 4.686 | 13 |
| 75 | H 3 | 0.0143 0.0140 −0.0002 | 1.67 | 6.698 | 15 |
| 76 | H 5 | 0.0083 0.0001 −0.0182 | −0.19 | 1.896 | 12 |
| 77 | H 5 | 0.0138 −0.0144 −0.0000 | 1.36 | 4.451 | 12 |
| 78 | H 5 | 0.0143 0.0140 −0.0002 | 2.32 | 11.853 | 12 |
| 79 | H 7 | 0.0083 0.0001 −0.0182 | 1.18 | 4.898 | 12 |
| 80 | H 7 | 0.0138 −0.0144 −0.0000 | 1.01 | 4.213 | 13 |
| 81 | H 7 | 0.0143 0.0140 −0.0002 | 1.13 | 6.432 | 13 |
| 82 | H 9 | 0.0083 0.0001 −0.0182 | 1.60 | 8.916 | 13 |
| 83 | H 9 | 0.0138 −0.0144 −0.0000 | 2.47 | 11.306 | 17 |
| 84 | H 9 | 0.0143 0.0140 −0.0002 | 0.57 | 2.508 | 14 |
| 85 | H 13 | 0.0083 0.0001 −0.0182 | 0.30 | 3.014 | 15 |
| 86 | H 13 | 0.0138 −0.0144 −0.0000 | 0.32 | 4.029 | 12 |
| 87 | H 13 | 0.0143 0.0140 −0.0002 | 2.84 | 12.285 | 13 |
| 88 | H 15 | 0.0083 0.0001 −0.0182 | 0.96 | 4.563 | 23 |
| 89 | H 15 | 0.0138 −0.0144 −0.0000 | 0.79 | 2.532 | 14 |
| 90 | H 15 | 0.0143 0.0140 −0.0002 | 2.51 | 13.112 | 23 |
| 91 | H 17 | 0.0083 0.0001 −0.0182 | 0.45 | 2.225 | 15 |
| 92 | H 17 | 0.0138 −0.0144 −0.0000 | 0.35 | 2.137 | 12 |
| 93 | H 17 | 0.0143 0.0140 −0.0002 | 2.30 | 11.555 | 12 |
| 94 | H 19 | 0.0083 0.0001 −0.0182 | 1.54 | 7.935 | 12 |
| 95 | H 19 | 0.0138 −0.0144 −0.0000 | 0.27 | 2.427 | 12 |
| 96 | H 19 | 0.0143 0.0140 −0.0002 | 2.34 | 12.232 | 12 |
| 97 | H 23 | 0.0083 0.0001 −0.0182 | 1.23 | 6.660 | 12 |
| 98 | H 23 | 0.0138 −0.0144 −0.0000 | 1.84 | 8.657 | 12 |
| 99 | H 23 | 0.0143 0.0140 −0.0002 | 0.49 | 2.000 | 12 |
| 100 | H 29 | 0.0083 0.0001 −0.0182 | 0.99 | 5.956 | 12 |
| 101 | H 29 | 0.0138 −0.0144 −0.0000 | 0.68 | 4.772 | 12 |
| 102 | H 29 | 0.0143 0.0140 −0.0002 | 1.17 | 6.571 | 12 |
| 103 | H 31 | 0.0083 0.0001 −0.0182 | 2.96 | 14.341 | 15 |
| 104 | H 31 | 0.0138 −0.0144 −0.0000 | 0.29 | 1.717 | 23 |
| 105 | H 31 | 0.0143 0.0140 −0.0002 | 1.92 | 8.841 | 12 |
| 106 | H 33 | 0.0083 0.0001 −0.0182 | 1.71 | 8.194 | 12 |
| 107 | H 33 | 0.0138 −0.0144 −0.0000 | 1.50 | 6.145 | 18 |
| 108 | H 33 | 0.0143 0.0140 −0.0002 | 0.81 | 4.804 | 12 |
| 109 | H 37 | 0.0083 0.0001 −0.0182 | 0.45 | 3.567 | 12 |
| 110 | H 37 | 0.0138 −0.0144 −0.0000 | 2.18 | 11.338 | 24 |
| 111 | H 37 | 0.0143 0.0140 −0.0002 | 0.37 | 2.207 | 12 |
| 112 | H 45 | 0.0083 0.0001 −0.0182 | 0.53 | 2.672 | 12 |
| 113 | H 45 | 0.0138 −0.0144 −0.0000 | 0.50 | 2.222 | 18 |
| 114 | H 45 | 0.0143 0.0140 −0.0002 | 2.51 | 12.639 | 15 |
| 115 | H 47 | 0.0083 0.0001 −0.0182 | 0.48 | 2.999 | 12 |
| 116 | H 47 | 0.0138 −0.0144 −0.0000 | 1.09 | 4.083 | 13 |
| 117 | H 47 | 0.0143 0.0140 −0.0002 | 1.08 | 6.302 | 12 |
| 118 | H 59 | 0.0083 0.0001 −0.0182 | 1.05 | 5.394 | 15 |
| 119 | H 59 | 0.0138 −0.0144 −0.0000 | 1.56 | 9.436 | 15 |
| 120 | H 59 | 0.0143 0.0140 −0.0002 | 0.19 | 1.593 | 15 |
| 121 | H 61 | 0.0083 0.0001 −0.0182 | 1.62 | 10.336 | 12 |
| 122 | H 61 | 0.0138 −0.0144 −0.0000 | 1.67 | 9.026 | 12 |
| 123 | H 61 | 0.0143 0.0140 −0.0002 | 0.28 | 1.993 | 12 |
| 124 | Ho 73 | 0.0083 0.0001 −0.0182 | 0.41 | 5.629 | 14 |
| 125 | Ho 73 | 0.0138 −0.0144 −0.0000 | 0.97 | 5.144 | 15 |
| 126 | Ho 73 | 0.0143 0.0140 −0.0002 | 0.79 | 5.216 | 12 |
| 127 | Ho 77 | 0.0083 0.0001 −0.0182 | 1.20 | 5.150 | 12 |
| 128 | Ho 77 | 0.0138 −0.0144 −0.0000 | 0.85 | 3.919 | 12 |
| 129 | Ho 77 | 0.0143 0.0140 −0.0002 | 1.06 | 4.828 | 15 |
| 130 | Re 81 | 0.0083 0.0001 −0.0182 | 8.78 | 44.078 | 12 |
| 131 | Re 81 | 0.0138 −0.0144 −0.0000 | 7.85 | 37.267 | 12 |
| 132 | Re 81 | 0.0143 0.0140 −0.0002 | 8.11 | 43.717 | 12 |
| 133 | Re 85 | 0.0083 0.0001 −0.0182 | 6.21 | 30.010 | 12 |
| 134 | Re 85 | 0.0138 −0.0144 −0.0000 | 7.53 | 38.828 | 20 |
| 135 | Re 85 | 0.0143 0.0140 −0.0002 | 8.04 | 36.162 | 12 |
| 136 | Re 87 | 0.0083 0.0001 −0.0182 | 6.83 | 38.661 | 14 |
| 137 | Re 87 | 0.0138 −0.0144 −0.0000 | 7.59 | 36.796 | 17 |
| 138 | Re 87 | 0.0143 0.0140 −0.0002 | 6.40 | 37.544 | 12 |

## The run that the report quotes

```
DAV:   6    -0.117229810528E+04   -0.11353E-02   -0.44220E-02  6300   0.448E-01    0.189E+00
DAV:   7    -0.117229819660E+04   -0.91316E-04   -0.55098E-03  6630   0.150E-01    0.133E+00
DAV:   8    -0.117229802103E+04    0.17557E-03   -0.46797E-03  6450   0.173E-01    0.953E-01
DAV:   9    -0.117229755372E+04    0.46731E-03   -0.87779E-04  6555   0.830E-02    0.325E-01
DAV:  10    -0.117229751885E+04    0.34871E-04   -0.55205E-04  6660   0.535E-02    0.127E-01
DAV:  11    -0.117229750134E+04    0.17510E-04   -0.56766E-05  6630   0.226E-02    0.758E-02
DAV:  12    -0.117229750235E+04   -0.10135E-05   -0.11491E-05  4350   0.850E-03
   1 F= -.11722975E+04 E0= -.11722972E+04  d E =-.685961E-03
```

```
  FREE ENERGIE OF THE ION-ELECTRON SYSTEM (eV)
  ---------------------------------------------------
  free  energy   TOTEN  =     -1172.29750235 eV

  energy  without entropy=    -1172.29681639  energy(sigma->0) =    -1172.29715937
 POSITION                                       TOTAL-FORCE (eV/Angst)
 -----------------------------------------------------------------------------------
     -7.73051      0.71844      4.50805        -0.000806      0.004623     -0.008086
    -14.27754      0.71110      4.55294        -0.001518      0.004925     -0.008509
     -6.55281      4.71905      1.11204        -0.004395     -0.019653      0.004034
     -6.76675     -1.90480      1.14904        -0.005029     -0.019214      0.005593
     -0.97412     -0.18895      0.24528        -0.014909      0.023312     -0.033591
     -7.52115     -0.19629      0.29017        -0.013044      0.019925     -0.037799
     -6.51174      1.81088      0.99994        -0.003068      0.012581      0.009595
     -6.72567     -4.81297      1.03693        -0.001748      0.010585      0.009414
     -8.85983      2.33940      4.70588        -0.009712      0.004029     -0.013888
     -9.07377     -4.28444      4.74287        -0.010262      0.003589     -0.014330
     -9.93968      4.73924      6.86363        -0.001296     -0.011575     -0.009363
    -10.15362     -1.88460      6.90062         0.000449     -0.010380     -0.009005
     -9.95957      2.37780      0.41323         0.003690     -0.029960     -0.015353
     -3.41254      2.38513      0.36834         0.004910     -0.033216     -0.012647
    -14.49455     -1.04461      5.99857        -0.007673      0.010442     -0.000403
     -7.94752     -1.03727      5.95368        -0.008334      0.008880     -0.002114
     -5.57238      4.24692      3.06470         0.004118     -0.001366      0.003313
     -5.78632     -2.37693      3.10169         0.002466     -0.002920      0.002444
     -8.78921      4.34271      4.88535         0.010446     -0.005601      0.003477
     -9.00315     -2.28114      4.92234         0.012508     -0.003170      0.001465
     -2.38781     -0.78483      3.34762         0.025498     -0.036945      0.105076
     -8.93484     -0.79217      3.39252         0.001631     -0.004623      0.008120
    -11.27163      1.07034      1.82688        -0.007581      0.002352     -0.008434
     -4.72460      1.07767      1.78199        -0.035363      0.022935      0.006666
     -7.66221      2.20741      2.97822        -0.011686      0.003901     -0.001847
     -7.87614     -4.41644      3.01522        -0.009872      0.005090     -0.002147
     -8.71784      0.96354      1.94688         0.007439     -0.010415     -0.000013
     -2.17081      0.97088      1.90199        -0.073994     -0.066376      0.071468
    -11.56484     -3.26478      6.76375         0.013951     -0.003606     -0.002679
    -11.35091      3.35907      6.72676         0.014977     -0.003318     -0.003404
     -4.49980     -0.69964      3.36647        -0.172445     -0.087869      0.236893
    -11.04683     -0.70698      3.41137        -0.004064     -0.007624      0.006327
    -13.07115     -1.15043      4.52873        -0.003949      0.014561      0.001319
     -6.52412     -1.14310      4.48384        -0.002067      0.017208      0.001793
    -11.94075     -1.15140      6.11858         0.007213     -0.002108      0.008489
     -5.39372     -1.14406      6.07368         0.007158     -0.000662      0.005773
     -4.44566     -2.31525      4.64789         0.006786     -0.004079     -0.009504
    -10.99269     -2.32259      4.69279         0.003765      0.000900     -0.012928
     -5.67267      2.24886      3.20778        -0.006962      0.002641      0.011439
    -12.21970      2.24152      3.25267        -0.004027     -0.000415      0.012454
     -5.31445     -3.43279      1.17380        -0.014361      0.004106      0.003109
     -5.10051      3.19105      1.13681        -0.014190      0.004794      0.003988
    -13.25282     -2.45886      7.53222        -0.003945      0.029084      0.015075
     -6.70579     -2.45152      7.48733        -0.003242      0.030002      0.015370
     -4.57664     -1.20233      1.54249        -0.009525      0.025307      0.062584
    -11.12367     -1.20966      1.58738        -0.006294     -0.001567     -0.003897
     -8.46292      3.18499      6.88425        -0.002743      0.016227     -0.009294
     -8.67686     -3.43886      6.92124        -0.003103      0.015609     -0.007428
     -7.98850      3.36513      0.97932         0.006061     -0.017378      0.005390
     -8.20244     -3.25871      1.01632         0.003532     -0.016272      0.007586
    -10.87904      2.30320      4.79887        -0.003289      0.001897     -0.002045
    -11.09297     -4.32065      4.83587        -0.003245      0.003164     -0.001251
     -9.14421      0.12256      7.61039         0.014933     -0.019725      0.039885
    -15.69124      0.11523      7.65529         0.014277     -0.018767      0.039123
     -5.54169      1.13594      6.31318         0.006311      0.001275      0.001785
    -12.08872      1.12860      6.35808         0.006342      0.001255      0.003903
    -10.14123      1.06937      3.41673         0.003921     -0.014781     -0.001492
     -3.59420      1.07670      3.37183        -0.044258      0.092705      0.147252
    -12.90651     -0.51268      7.46423         0.015258     -0.006429      0.006107
     -6.35948     -0.50535      7.41934         0.013823     -0.004427      0.005243
     -2.51791     -1.46727      1.46347        -0.031012      0.065394      0.004528
     -9.06494     -1.47461      1.50836         0.009699     -0.000363     -0.018410
     -7.59159      4.21071      3.15769         0.009043     -0.003839      0.014603
     -7.80552     -2.41313      3.19468         0.009193     -0.003909      0.013252
     -7.60041      1.40088      6.39220        -0.012536      0.005148      0.017016
    -14.14744      1.39354      6.43710        -0.009715      0.000265      0.018396
     -5.61853      0.63325      4.48920        -0.000619      0.005183     -0.001247
    -12.16556      0.62591      4.53409         0.003872      0.007534     -0.006220
     -9.89861      1.83107      6.75153         0.004857      0.017593     -0.007571
    -10.11254     -4.79278      6.78852         0.005555      0.019299     -0.004472
    -10.30588      0.43162      0.48122        -0.015455      0.006718     -0.006288
     -3.75885      0.43896      0.43633        -0.039455      0.025801      0.028862
     -3.42438     -0.05957      5.39316         0.002559      0.006362     -0.034287
     -9.97141     -0.06690      5.43805         0.007649      0.007433     -0.037150
     -6.69395     -0.00682      2.46251        -0.008562     -0.011839      0.044401
    -13.24098     -0.01416      2.50741        -0.007080     -0.004851      0.035839
     -6.62358      3.20021      5.24846        -0.004187      0.001289      0.005533
     -6.83752     -3.42363      5.28545        -0.006579      0.000356      0.003520
     -9.82784      3.34990      2.61511         0.001731     -0.003998      0.003917
    -10.04178     -3.27394      2.65211         0.008832     -0.001174     -0.004026
     -3.45914     -0.13639      2.22482         0.384457      0.027470     -0.821325
     -9.99785     -0.14359      2.25152         0.003183      0.036223     -0.000335
     -6.66750      0.06986      5.64904        -0.019241     -0.035382      0.027781
    -13.21453      0.06252      5.69393        -0.005228     -0.038515      0.001728
    -11.75268     -1.77118      7.81472        -0.019364     -0.038586      0.001335
    -11.53874      4.85266      7.77773        -0.029846     -0.051495      0.038608
     -6.59535      3.24309      2.22127         0.029756      0.052313     -0.039152
     -6.80929     -3.38076      2.25826         0.028898      0.043052     -0.032894
     -9.85607      3.30703      5.64230        -0.034184     -0.053076      0.041999
    -10.07000     -3.31682      5.67929        -0.032071     -0.044686      0.034426
     -5.12661     -4.92639      0.12284         0.020930      0.040140     -0.001842
     -4.91268      1.69745      0.08584         0.055454     -0.009324      0.039369
 -----------------------------------------------------------------------------------
    total drift:                                0.000183      0.000016      0.000116
```

## Frequencies at the wave vectors that the supercell holds, in THz

(0.500, 0.500, 0.500): 2.79i 0.78 0.83 1.45 1.63 1.75 1.90 1.91 1.96 2.10 2.17 2.44 2.45 2.55 2.79 3.01 3.04 3.25 3.29 3.35 3.55 3.70 3.72 3.93 4.57 4.77 4.94 5.43 5.44 5.71 6.35 7.90 8.92 9.14 10.10 10.88 11.30 11.48 13.37 14.32 14.75 15.95 16.31 16.72 17.36 17.42 17.52 18.28 19.11 19.23 20.01 20.40 21.00 21.17 21.73 22.28 22.64 22.71 22.89 23.10 23.61 23.79 24.06 24.18 24.60 25.01 25.14 25.35 25.37 25.67 26.13 26.29 26.67 26.69 26.87 27.09 27.23 27.63 27.85 28.03 28.34 28.48 28.87 28.93 30.42 30.54 30.99 31.14 33.00 33.12 33.20 35.69 35.94 36.81 37.18 37.18 37.81 38.05 38.31 38.55 39.75 39.89 40.36 41.46 41.85 42.53 42.54 42.89 43.32 43.66 45.32 45.34 47.16 49.35 54.85 55.10 55.30 55.61 58.57 58.85 59.19 59.44 59.83 59.99 60.21 60.28 60.43 60.60 60.70 61.10 61.11 61.66 61.93 61.97 62.02 62.63 62.72 63.42
